# Powder patterns and thermal motion: Co3Mo5F26, polymorph F3

DFT here is VASP in r²SCAN+rVV10.

The nominal charges in Co3Mo5F26 are Co +2, Mo +4 and F -1.

Conventional cell of polymorph F3 at 300 K, from DFT's static cell and the learned potential's expansion by zero-point and thermal motion together
Polymorph F3's values are those of ordering F3-1 (P1, 34 atoms) alone. It stands for 97% of the weight at 300 K, which is its own and that of any other orderings that weren't calculated and are assigned to it. It is periodic, so disorder among the sites isn't included.
| Space group | a (Å) | b | c | α (°) | β | γ |
| --- | --- | --- | --- | --- | --- | --- |
| P1 | 7.698 | 7.737 | 9.302 | 112.8 | 112.7 | 93.9 |

Its highest X-ray peaks from 2θ = 3.1° to 70°, simulated for a wavelength of 1.5406 Å and lines 0.12° wide, each given by the reflection that adds the most at its top, and how far the learned potential's own cell would shift that
| h k l | d (Å) | 2θ (°) | Peak's height (highest = 100) | Shift in 2θ (°) |
| --- | --- | --- | --- | --- |
| 0 2 −1 | 3.859 | 23.03 | 59 | −0.04 |
| 2 0 −1 | 3.840 | 23.14 | 100 | −0.14 |
| 2 −2 0 | 2.820 | 31.71 | 15 | 0.07 |
| 0 2 −3 | 2.720 | 32.91 | 23 | −0.06 |
| 0 0 4 | 1.917 | 47.39 | 16 | −0.08 |
| 4 0 −4 | 1.717 | 53.32 | 21 | −0.30 |

Mean square displacements in F3 at 300 K, in the learned potential (Å²)
| F | Co | Mo |
| --- | --- | --- |
| 0.0209 | 0.0068 | 0.0053 |

Limits and warnings
Texture, absorption, anomalous scattering and diffuse scattering are left out.
Each ordering is periodic, so lines that come only from its order would be weaker, broader or absent in a disordered sample.
The neutron pattern is the nuclei's alone, with no magnetic lines.
With the force constants interpolated between the supercell's own wave vectors, F3 has imaginary modes down to 0.48i THz, which are left out of any sum that meets them. At q = (0, 0, −1/2) in the conventional cell's reciprocal axes, interpolation gives 0.48i THz, and a supercell that holds that wave vector gives 0.50i THz. So the structure may distort when cold, and values that hang on the lowest modes are unsure.
In F3 54% of the rms force at 600 K isn't harmonic, so its values at that temperature and above are rough.
For Co in F3 46% of the rms force isn't harmonic at 300 K, so that element's motion is rough from there.
No separate long-range electric term is added to the phonons, so the splitting of longitudinal from transverse optical modes is missing at Γ and rough near it.
Fluorescence from Co would raise the background at this wavelength (copper Kα₁).
